# A search for the whole electrode reaction for S6: Tl4Bi3Sb13

Its self-consistent runs, the preliminary ones and those for corrections included. Energies and band edges depend on the cutoff and k-points, and different programs and functionals share no zero
| Program | Functional | Cutoff (eV) | Cell | Å³/atom | k-points | Energy (eV) | Pressure (GPa) | Largest force (eV/Å) |
| --- | --- | --- | --- | --- | --- | --- | --- | --- |
| VASP | r2scan+rvv10 (spin) | 500 | Sb1Bi1 | 33.947 | 13 | −83.26436 |  | 0.1441 |
| VASP | r2scan+rvv10 | 600 | Sb1Bi1 | 33.571 | 13 | −83.28290 | 0.007 | 0.0181 |
| VASP | r2scan+rvv10 | 600 | Sb1Bi1 | 33.571 | 44 | −83.22922 | 0.111 | 0.2502 |
| VASP | r2scan+rvv10 | 600 | Sb1Bi1 | 33.233 | 44 | −83.23636 | −0.015 | 0.0023 |
| VASP | r2scan+rvv10 (spin) | 500 | Tl6Sb2 | 32.352 | 9 | −366.47746 |  | 0.0326 |
| VASP | r2scan+rvv10 | 600 | Tl6Sb2 | 30.336 | 9 | −366.65388 | 0.043 | 0.0132 |
| VASP | r2scan+rvv10 | 600 | Tl6Sb2 | 30.336 | 40 | −366.58746 | 0.023 | 0.0115 |
| VASP | r2scan+rvv10 (spin) | 500 | Mg3Bi2 | 27.927 | 7 | −129.30127 |  | 0.0918 |
| VASP | r2scan+rvv10 | 600 | Mg3Bi2 | 27.442 | 7 | −129.31789 | 0.016 | 0.0024 |
| VASP | r2scan+rvv10 | 600 | Mg3Bi2 | 27.442 | 28 | −129.37203 | 0.056 | 0.0083 |
| VASP | r2scan+rvv10 (spin) | 500 | Mg24Sb16 | 29.648 | 3 | −521.47043 |  | 0.0368 |
| VASP | r2scan+rvv10 | 600 | Mg24Sb16 | 29.094 | 3 | −521.56394 | 0.032 | 0.0041 |
| VASP | r2scan+rvv10 | 600 | Mg24Sb16 | 29.094 | 4 | −521.58453 | 0.048 | 0.0041 |
| VASP | r2scan+rvv10 (spin) | 500 | Tl2 | 30.005 | 18 | −105.02518 |  | 0.0000 |
| VASP | r2scan+rvv10 | 600 | Tl2 | 29.203 | 36 | −105.19971 | 0.012 | 0.0000 |
| VASP | r2scan+rvv10 | 600 | Tl2 | 29.203 | 180 | −105.20740 | −0.082 | 0.0000 |
| VASP | r2scan+rvv10 | 600 | Tl2 | 29.172 | 180 | −105.22096 | −0.013 | 0.0000 |
